# Thermoelectric transport: Sr4Cu8Si5Se3O24, polymorph S8

The nominal charges in Sr4Cu8Si5Se3O24 are Sr +2, Cu +1, Si +4, Se +4 and O -2.

Seebeck coefficient from the bands alone at 300 K, by net doping, for S8 with a gap of 4.31 eV, in μV/K (VASP, r²SCAN without spin–orbit coupling; BoltzTraP2; ± is the largest change with a tenth of the k-points left out)
| State | Carriers | 10¹⁸ per cm³ | 10¹⁹ | 10²⁰ | 10¹⁹, with the rate following the density of states |
| --- | --- | --- | --- | --- | --- |
| S8 | electrons (too heavy for band transport) | −613 | −416 ± 2 | −225 | −340 |

Flat bands
The holes of S8 have a mass over 30, so a band's Seebeck coefficient doesn't apply to them.

No power factor or zT
Neither is given for holes and electrons, since their scattering wasn't calculated.
